# Carrier masses: Mn3Sn2SO9, polymorph S3

The nominal charges in Mn3Sn2SO9 are Mn +4, Sn +4, S -2 and O -2.

Band edges (VASP, r²SCAN+U without spin–orbit coupling; interpolated by BoltzTraP2)
| State | Share that it stands for at 300 K | k-points | Valence top (eV) | Conduction bottom (eV) | Gap (eV) | Fit's miss at held-out points (meV) |
| --- | --- | --- | --- | --- | --- | --- |
| S3 | 1.00 | 457 | 4.100 | 6.336 | 2.235 | 0.1 |

Spins
U − J is 1.7 eV on Mn d, as fixed by matching HSE06's moment in this compound. The moments were started opposed, as in the lowest of the calculated orders, and the cell ended with 5.0 μB. That state is kept at every temperature. That parts the two spins' edges by 253 meV for holes and 238 meV for electrons. Once heat disorders the moments both spins would count alike, which can double a band's effective density of states and add up to (k/e) ln 2 to the size of its Seebeck coefficient.

Effective masses at 300 K and a net doping of 10¹⁷ per cm³, in mₑ (BoltzTraP2; the conductivity mass is the harmonic mean of three perpendicular axes; k and [u v w], a lattice direction within 8°, refer to the cell that was run, which may be oblique and unlike the conventional one, and directions in round brackets are Cartesian in its frame; ± is the largest change with a tenth of the k-points left out)
| State | Carriers | Edge at k | Valleys there, with spin | Band's width (eV) | Conductivity mass | Lightest | Heaviest | Density-of-states mass |
| --- | --- | --- | --- | --- | --- | --- | --- | --- |
| S3 | holes | (0, 0, 0) | 1 | 0.24 | 8.97 ± 0.02 | 3.7 along [1 0 0] | over 30 along (0.01, 0.96, −0.27) | 8.6 |
| S3 | electrons | (0, 0, 0) | 1 | 2.08 | 0.571 ± 0.001 | 0.39 along (−0.26, 0.96, −0.05) | 3.4 along (0.00, 0.06, 1.00) | 0.49 |

The undoped crystal, with the gap for atoms at rest as these bands have it
| State | T (K) | Gap (eV) | N_c (per cm³) | N_v (per cm³) | Carriers of each kind (per cm³) |
| --- | --- | --- | --- | --- | --- |
| S3 | 300 | 2.24 | 8.7×10¹⁸ | 6.3×10²⁰ | 12 |
| S3 | 600 | 2.24 | 2.6×10¹⁹ | 1.3×10²¹ | 7.6×10¹⁰ |
| S3 | 900 | 2.24 | 5.0×10¹⁹ | 2.0×10²¹ | 1.7×10¹⁴ |

The doped crystal at 300 K with one time between collisions (none for a conductivity mass over 3, and no Hall factor across an axis with such a mass)
| State | Carriers | Hall factor at 10¹⁷, for a field along the lightest, middle and heaviest axes |
| --- | --- | --- |
| S3 | electrons | none, none, 1.00 |

No mobility from the Boltzmann equation
For holes and electrons: Moments that heat has disordered would scatter the carriers and change their bands, which this calculation leaves out.

Wall time and hardware
VASP, r²SCAN+U, the density and the bands at 457 k-points, with their fit; 15 atoms; 4840 s on 16 CPUs (Intel Xeon @ 2.80GHz)
BoltzTraP2, four fits of the bands with their transport sums; 15 atoms; 31 s on 4 CPUs (AMD EPYC)
BoltzTraP2, one fit with the sums for the Hall factor; 15 atoms; 25 s on 16 CPUs (Intel Xeon)
